# A search for the first reaction for S2: Cr2SnCl10

Its self-consistent runs, the preliminary ones and those for corrections included. Energies and band edges depend on the program, functional, cutoff and k-points
| Program | Functional | Cutoff (eV) | Cell | Å³/atom | k-points | Energy (eV) | Pressure (GPa) | Largest force (eV/Å) |
| --- | --- | --- | --- | --- | --- | --- | --- | --- |
| VASP | r2scan+rvv10 (spin) | 500 | Cr2Cl6 | 23.656 | 5 | −79.96390 |  | 0.0427 |
| VASP | r2scan+rvv10 (spin) | 600 | Cr2Cl6 | 22.091 | 5 | −80.05510 | 0.007 | 0.0025 |
| VASP | r2scan+rvv10 | 500 | Cr2Cl6 | 22.091 | 5 | −74.74173 |  | 0.5092 |
| VASP | r2scan+rvv10 (spin) | 500 | Cr2Cl6 | 22.091 | 5 | −80.00689 |  | 0.0048 |
| VASP | r2scan+rvv10 (spin) | 500 | Cr2Cl6 | 22.091 | 5 | −79.98529 |  | 0.0216 |
| VASP | r2scan+rvv10 (spin) | 500 | Cr4Cl12 | 22.091 | 4 | −160.01403 |  | 0.0074 |
| VASP | r2scan+rvv10 (spin) | 500 | Cr2Cl6 | 22.091 | 8 | −80.00792 |  | 0.0047 |
| VASP | r2scan+rvv10 (spin) | 500 | Cr4Cl12 | 22.091 | 4 | −159.97105 |  | 0.0191 |
| VASP | r2scan+rvv10 (spin) | 600 | Cr2Cl6 | 22.091 | 23 | −80.05475 | 0.097 | 0.0024 |
| VASP | r2scan+rvv10 (spin) | 500 | Sn4Cl16 | 35.209 | 6 | −212.02109 |  | 0.0291 |
| VASP | r2scan+rvv10 | 600 | Sn4Cl16 | 29.959 | 4 | −212.37503 | −0.001 | 0.0086 |
| VASP | r2scan+rvv10 | 600 | Sn4Cl16 | 29.959 | 14 | −212.38389 | 0.031 | 0.0149 |
| VASP | r2scan+rvv10 | 600 | O1H2 | 650.000 | 1 | −15.06425 | −0.002 | 0.0013 |
| VASP | r2scan+rvv10 | 600 | O1H2 | 650.000 | 1 | −15.06427 | −0.002 | 0.0012 |
| VASP | r2scan+rvv10 (spin) | 500 | H24O12 | 7.553 | 6 | −189.25167 |  | 0.1471 |
| VASP | r2scan+rvv10 | 600 | H24O12 | 7.623 | 6 | −189.36414 | 0.038 | 0.0126 |
| VASP | r2scan+rvv10 | 600 | H24O12 | 7.623 | 16 | −189.36403 | −0.232 | 0.0126 |
| VASP | r2scan+rvv10 (spin) | 500 | H24O12 | 7.799 | 6 | −189.14530 |  | 0.1302 |
| VASP | r2scan+rvv10 | 600 | H24O12 | 7.701 | 6 | −189.29033 | 0.054 | 0.0072 |
| VASP | r2scan+rvv10 | 600 | H24O12 | 7.701 | 18 | −189.29000 | −0.189 | 0.0077 |
| VASP | r2scan+rvv10 (spin) | 500 | H8O4 | 6.227 | 12 | −63.04217 |  | 0.1829 |
| VASP | r2scan+rvv10 | 600 | H8O4 | 6.065 | 12 | −63.09342 | 0.128 | 0.0228 |
| VASP | r2scan+rvv10 | 600 | H8O4 | 6.065 | 40 | −63.09322 | −0.156 | 0.0229 |
| VASP | r2scan+rvv10 (spin) | 500 | Cl16H16O8Sn4 | 17.141 | 5 | −340.61987 |  | 0.1283 |
| VASP | r2scan+rvv10 | 600 | Cl16H16O8Sn4 | 16.317 | 5 | −340.77634 | −0.011 | 0.0374 |
| VASP | r2scan+rvv10 | 600 | Cl16H16O8Sn4 | 16.317 | 12 | −340.77736 | −0.016 | 0.0372 |
| VASP | r2scan+rvv10 (spin) | 500 | Cr2Cl6 | 23.791 | 10 | −79.95654 |  | 0.0726 |
| VASP | r2scan+rvv10 (spin) | 600 | Cr2Cl6 | 22.180 | 10 | −80.05294 | 0.001 | 0.0050 |
| VASP | r2scan+rvv10 | 500 | Cr2Cl6 | 22.180 | 10 | −74.76015 |  | 0.4736 |
| VASP | r2scan+rvv10 (spin) | 500 | Cr2Cl6 | 22.180 | 10 | −80.00567 |  | 0.0054 |
| VASP | r2scan+rvv10 (spin) | 500 | Cr2Cl6 | 22.180 | 10 | −79.98527 |  | 0.0245 |
| VASP | r2scan+rvv10 (spin) | 500 | Cr4Cl12 | 22.180 | 6 | −159.99715 |  | 0.0337 |
| VASP | r2scan+rvv10 (spin) | 500 | Cr2Cl6 | 22.180 | 11 | −80.00527 |  | 0.0060 |
| VASP | r2scan+rvv10 (spin) | 500 | Cr4Cl12 | 22.180 | 6 | −159.97906 |  | 0.0305 |
| VASP | r2scan+rvv10 (spin) | 500 | Cr4Cl12 | 22.180 | 6 | −160.00965 |  | 0.0102 |
| VASP | r2scan+rvv10 (spin) | 600 | Cr2Cl6 | 22.180 | 39 | −80.05272 | 0.097 | 0.0046 |
| VASP | r2scan+rvv10 (spin) | 500 | Sn4H24Cl16O12 | 16.064 | 4 | −404.10183 |  | 0.2592 |
| VASP | r2scan+rvv10 | 600 | Sn4H24Cl16O12 | 14.361 | 3 | −404.65448 | 0.008 | 0.0121 |
| VASP | r2scan+rvv10 | 600 | Sn4H24Cl16O12 | 14.361 | 11 | −404.65841 | −0.010 | 0.0124 |
